# The removal of an element for F1-1: K5Mn5Se3Br9

Its self-consistent runs, the preliminary ones and those for corrections included. Energies and band edges depend on the cutoff and k-points, and different programs and functionals share no zero
| Program | Functional | Cutoff (eV) | Cell | Å³/atom | k-points | Energy (eV) | Pressure (GPa) | Largest force (eV/Å) |
| --- | --- | --- | --- | --- | --- | --- | --- | --- |
| VASP | r2scan+rvv10 (spin) | 500 | Mn5Se3Br9 | 34.000 | 6 | −253.10823 |  | 0.4383 |
| VASP | r2scan+rvv10 (spin) | 600 | Mn5Se3Br9 | 29.165 | 17 | −253.58763 | 0.001 | 0.0202 |
| VASP | r2scan+rvv10 (spin) | 600 | Mn5Se3Br9 | 29.089 | 20 | −253.58845 | 0.000 | 0.0022 |
| VASP | r2scan+rvv10 (spin) | 500 | Mn5Se3Br9 | 38.356 | 6 | −250.15861 |  | 1.3820 |
| VASP | r2scan+rvv10 (spin) | 600 | Mn5Se3Br9 | 30.250 | 6 | −253.50424 | −0.230 | 0.1747 |
| VASP | r2scan+rvv10 (spin) | 600 | Mn5Se3Br9 | 29.626 | 9 | −253.50262 | 0.004 | 0.0233 |
| VASP | r2scan+rvv10 (spin) | 600 | Mn5Se3Br9 | 29.667 | 20 | −253.48976 | 0.002 | 0.0029 |
| VASP | r2scan+rvv10 (spin) | 500 | Mn5Se3Br9 | 29.089 | 17 | −253.38871 |  | 0.2105 |
| VASP | r2scan+rvv10 (spin) | 500 | Mn5Se3Br9 | 29.089 | 17 | −253.53084 |  | 0.0159 |
| VASP | r2scan+rvv10 (spin) | 500 | Mn5Se3Br9 | 29.089 | 17 | −253.29219 |  | 0.3776 |
| VASP | r2scan+rvv10 (spin) | 500 | Mn5Se3Br9 | 29.089 | 17 | −253.33949 |  | 0.2481 |
| VASP | r2scan+rvv10 (spin) | 500 | Mn5Se3Br9 | 29.089 | 17 | −253.31471 |  | 0.3777 |
| VASP | r2scan+rvv10 (spin) | 500 | Mn5Se3Br9 | 29.089 | 17 | −253.37683 |  | 0.4205 |
| VASP | r2scan+rvv10 (spin) | 500 | Mn5Se3Br9 | 29.089 | 17 | −253.48792 |  | 0.1535 |
| VASP | r2scan+rvv10 (spin) | 500 | Mn5Se3Br9 | 29.089 | 17 | −253.34348 |  | 0.3734 |
| VASP | r2scan+rvv10 (spin) | 500 | Mn10Se6Br18 | 29.089 | 12 | −506.19274 |  | 0.3463 |
| VASP | r2scan+rvv10 (spin) | 500 | Mn5Se3Br9 | 29.089 | 18 | −253.53156 |  | 0.0198 |
| VASP | r2scan+rvv10 (spin) | 500 | Mn10Se6Br18 | 29.089 | 9 | −506.83677 |  | 0.3084 |
| VASP | r2scan+rvv10 (spin) | 500 | Mn5Se3Br9 | 29.089 | 17 | −253.53621 |  | 0.0127 |
| VASP | r2scan+rvv10 (spin) | 500 | Mn10Se6Br18 | 29.089 | 9 | −506.94531 |  | 0.1309 |
| VASP | r2scan+rvv10 (spin) | 500 | Mn10Se6Br18 | 29.089 | 11 | −506.69365 |  | 0.4073 |
| VASP | r2scan+rvv10 (spin) | 500 | Mn10Se6Br18 | 29.089 | 11 | −506.80048 |  | 0.3085 |
| VASP | r2scan+rvv10 (spin) | 500 | Mn10Se6Br18 | 29.089 | 9 | −506.80820 |  | 0.3232 |
| VASP | r2scan+rvv10 (spin) | 500 | Mn10Se6Br18 | 29.089 | 11 | −506.42374 |  | 0.4154 |
| VASP | r2scan+rvv10 (spin) | 500 | Mn10Se6Br18 | 29.089 | 9 | −506.43465 |  | 0.3940 |
| VASP | r2scan+rvv10 (spin) | 500 | Mn5Se3Br9 | 29.089 | 17 | −253.29937 |  | 0.3369 |
| VASP | r2scan+rvv10 (spin) | 500 | Mn5Se3Br9 | 29.089 | 17 | −253.32885 |  | 0.2417 |
| VASP | r2scan+rvv10 (spin) | 500 | Mn5Se3Br9 | 29.089 | 17 | −253.30156 |  | 0.3020 |
| VASP | r2scan+rvv10 (spin) | 500 | Mn5Se3Br9 | 29.089 | 17 | −253.41161 |  | 0.2067 |
| VASP | r2scan+rvv10 (spin) | 500 | Mn5Se3Br9 | 29.089 | 17 | −253.23494 |  | 0.3209 |
| VASP | r2scan+rvv10 (spin) | 500 | Mn5Se3Br9 | 29.089 | 17 | −253.26084 |  | 0.4102 |
| VASP | r2scan+rvv10 (spin) | 500 | Mn5Se3Br9 | 29.089 | 17 | −253.26285 |  | 0.3030 |
| VASP | r2scan+rvv10 (spin) | 500 | Mn5Se3Br9 | 29.089 | 17 | −253.33568 |  | 0.4397 |
| VASP | r2scan+rvv10 (spin) | 600 | Mn5Se3Br9 | 29.125 | 40 | −253.58691 | −0.007 | 0.0052 |
| VASP | r2scan+rvv10 (spin) | 600 | Mn5Se3Br9 | 28.990 | 20 | −253.55337 | 0.001 | 0.0044 |
| VASP | r2scan+rvv10 (spin) | 600 | Mn5Se3Br9 | 29.017 | 40 | −253.55331 | −0.005 | 0.0083 |
| VASP | r2scan+rvv10 (spin) | 500 | Mn5Se3Br9 | 29.667 | 14 | −253.20177 |  | 0.2687 |
| VASP | r2scan+rvv10 (spin) | 500 | Mn5Se3Br9 | 29.667 | 14 | −253.43447 |  | 0.0114 |
| VASP | r2scan+rvv10 (spin) | 500 | Mn5Se3Br9 | 29.667 | 14 | −253.31176 |  | 0.2709 |
| VASP | r2scan+rvv10 (spin) | 500 | Mn5Se3Br9 | 29.667 | 14 | −253.27634 |  | 0.3093 |
| VASP | r2scan+rvv10 (spin) | 500 | Mn5Se3Br9 | 29.667 | 14 | −253.17491 |  | 0.2965 |
| VASP | r2scan+rvv10 (spin) | 500 | Mn5Se3Br9 | 29.667 | 14 | −253.21885 |  | 0.4228 |
| VASP | r2scan+rvv10 (spin) | 500 | Mn5Se3Br9 | 29.667 | 14 | −253.29491 |  | 0.2327 |
| VASP | r2scan+rvv10 (spin) | 500 | Mn10Se6Br18 | 29.667 | 11 | −506.80051 |  | 0.0914 |
| VASP | r2scan+rvv10 (spin) | 500 | Mn5Se3Br9 | 29.667 | 17 | −253.43241 |  | 0.0103 |
| VASP | r2scan+rvv10 (spin) | 500 | Mn10Se6Br18 | 29.667 | 14 | −505.91433 |  | 0.3019 |
| VASP | r2scan+rvv10 (spin) | 500 | Mn5Se3Br9 | 29.667 | 17 | −253.43184 |  | 0.0129 |
| VASP | r2scan+rvv10 (spin) | 500 | Mn5Se3Br9 | 29.667 | 14 | −253.33513 |  | 0.1269 |
| VASP | r2scan+rvv10 (spin) | 500 | Mn5Se3Br9 | 29.667 | 14 | −253.30470 |  | 0.1962 |
| VASP | r2scan+rvv10 (spin) | 500 | Mn5Se3Br9 | 29.667 | 14 | −253.33608 |  | 0.1090 |
| VASP | r2scan+rvv10 (spin) | 500 | Mn10Se6Br18 | 29.667 | 9 | −506.82278 |  | 0.0483 |
| VASP | r2scan+rvv10 (spin) | 500 | Mn10Se6Br18 | 29.667 | 9 | −506.77358 |  | 0.0986 |
| VASP | r2scan+rvv10 (spin) | 500 | Mn10Se6Br18 | 29.667 | 9 | −506.62645 |  | 0.3020 |
| VASP | r2scan+rvv10 (spin) | 500 | Mn10Se6Br18 | 29.667 | 9 | −506.65963 |  | 0.2724 |
| VASP | r2scan+rvv10 (spin) | 500 | Mn10Se6Br18 | 29.667 | 11 | −506.58707 |  | 0.3024 |
| VASP | r2scan+rvv10 (spin) | 500 | Mn5Se3Br9 | 29.667 | 14 | −253.23946 |  | 0.3343 |
| VASP | r2scan+rvv10 (spin) | 500 | Mn5Se3Br9 | 29.667 | 14 | −253.20327 |  | 0.3566 |
| VASP | r2scan+rvv10 (spin) | 500 | Mn5Se3Br9 | 29.667 | 14 | −253.15589 |  | 0.4007 |
| VASP | r2scan+rvv10 (spin) | 500 | Mn5Se3Br9 | 29.667 | 14 | −253.26748 |  | 0.1654 |
| VASP | r2scan+rvv10 (spin) | 500 | Mn5Se3Br9 | 29.667 | 14 | −253.22499 |  | 0.2730 |
| VASP | r2scan+rvv10 (spin) | 500 | Mn5Se3Br9 | 29.667 | 14 | −253.24075 |  | 0.3067 |
| VASP | r2scan+rvv10 (spin) | 600 | Mn5Se3Br9 | 29.652 | 32 | −253.48819 | 0.001 | 0.0038 |
| VASP | r2scan+rvv10 (spin) | 600 | Mn5Se3Br9 | 29.671 | 54 | −253.48771 | −0.005 | 0.0039 |
| VASP | r2scan+rvv10 (spin) | 600 | Mn10Se6Br18 | 29.824 | 32 | −506.93964 | −0.011 | 0.0060 |
| VASP | r2scan+rvv10 (spin) | 600 | Mn10Se6Br18 | 29.818 | 32 | −506.91629 | −0.002 | 0.0182 |
| VASP | r2scan+rvv10 (spin) | 500 | Mn5Se3Br9 | 38.356 | 14 | −250.15470 |  | 1.3728 |
| VASP | r2scan+rvv10 (spin) | 500 | Mn5Se3Br9 | 38.356 | 14 | −249.76310 |  | 1.3866 |
| VASP | r2scan+rvv10 (spin) | 500 | Mn5Se3Br9 | 38.356 | 14 | −249.91595 |  | 1.3890 |
| VASP | r2scan+rvv10 (spin) | 500 | Mn5Se3Br9 | 38.356 | 14 | −249.98151 |  | 1.3644 |
| VASP | r2scan+rvv10 (spin) | 500 | Mn5Se3Br9 | 38.356 | 14 | −249.91565 |  | 1.3925 |
| VASP | r2scan+rvv10 (spin) | 500 | Mn1Br2 | 28.378 | 12 | −45.83492 |  | 0.0122 |
| VASP | r2scan+rvv10 (spin) | 600 | Mn1Br2 | 26.767 | 9 | −45.85388 | −0.001 | 0.0057 |
| VASP | r2scan+rvv10 (spin) | 500 | Mn2Br4 | 26.767 | 13 | −91.71196 |  | 0.0126 |
| VASP | r2scan+rvv10 (spin) | 500 | Mn1Br2 | 26.767 | 14 | −45.85343 |  | 0.0057 |
| VASP | r2scan+rvv10 (spin) | 500 | Mn1Br2 | 26.767 | 12 | −45.85160 |  | 0.0055 |
| VASP | r2scan+rvv10 (spin) | 500 | Mn2Br4 | 26.767 | 7 | −91.71030 |  | 0.0061 |
| VASP | r2scan+rvv10 (spin) | 500 | Mn2Br4 | 26.767 | 16 | −91.71042 |  | 0.0134 |
| VASP | r2scan+rvv10 (spin) | 600 | Mn1Br2 | 26.767 | 38 | −45.86504 | −0.037 | 0.0063 |
| VASP | r2scan+rvv10 (spin) | 500 | Mn1Se2 | 23.133 | 12 | −46.33498 |  | 0.1024 |
| VASP | r2scan+rvv10 (spin) | 600 | Mn1Se2 | 21.075 | 24 | −46.42053 | 0.019 | 0.0090 |
| VASP | r2scan+rvv10 (spin) | 600 | Mn1Se2 | 21.016 | 24 | −46.42048 | 0.023 | 0.0014 |
| VASP | r2scan+rvv10 (spin) | 500 | Mn2Se4 | 21.016 | 86 | −92.72500 |  | 0.0468 |
| VASP | r2scan+rvv10 (spin) | 500 | Mn1Se2 | 21.016 | 69 | −46.42783 |  | 0.0381 |
| VASP | r2scan+rvv10 (spin) | 500 | Mn1Se2 | 21.016 | 56 | −46.43066 |  | 0.0241 |
| VASP | r2scan+rvv10 (spin) | 500 | Mn2Se4 | 21.016 | 27 | −92.81028 |  | 0.0785 |
| VASP | r2scan+rvv10 (spin) | 500 | Mn1Se2 | 21.016 | 54 | −46.43150 |  | 0.0243 |
| VASP | r2scan+rvv10 (spin) | 500 | Mn2Se4 | 21.016 | 92 | −92.70565 |  | 0.0326 |
| VASP | r2scan+rvv10 (spin) | 600 | Mn1Se2 | 21.016 | 238 | −46.43953 | 0.047 | 0.0214 |
| VASP | r2scan+rvv10 (spin) | 500 | Mn1Se2 | 23.133 | 44 | −46.38756 |  | 0.0525 |
| VASP | r2scan+rvv10 (spin) | 500 | Mn2Se4 | 23.133 | 78 | −92.66646 |  | 0.1412 |
| VASP | r2scan+rvv10 (spin) | 500 | Mn1Se2 | 23.133 | 58 | −46.38562 |  | 0.0495 |
| VASP | r2scan+rvv10 (spin) | 500 | Mn1Br2 | 28.615 | 10 | −45.83435 |  | 0.0344 |
| VASP | r2scan+rvv10 (spin) | 600 | Mn1Br2 | 26.916 | 8 | −45.84543 | 0.015 | 0.0024 |
| VASP | r2scan+rvv10 (spin) | 500 | Mn2Br4 | 26.916 | 13 | −91.71067 |  | 0.0129 |
| VASP | r2scan+rvv10 (spin) | 500 | Mn1Br2 | 26.916 | 10 | −45.85285 |  | 0.0113 |
| VASP | r2scan+rvv10 (spin) | 500 | Mn2Br4 | 26.916 | 8 | −91.70830 |  | 0.0114 |
| VASP | r2scan+rvv10 (spin) | 500 | Mn1Br2 | 26.916 | 16 | −45.85268 |  | 0.0114 |
| VASP | r2scan+rvv10 (spin) | 500 | Mn2Br4 | 26.916 | 21 | −91.71222 |  | 0.0131 |
| VASP | r2scan+rvv10 (spin) | 500 | Mn1Br2 | 26.916 | 20 | −45.85308 |  | 0.0117 |
| VASP | r2scan+rvv10 (spin) | 600 | Mn2Br4 | 26.916 | 42 | −91.73411 | −0.154 | 0.0138 |
| VASP | r2scan+rvv10 (spin) | 500 | Mn1Br2 | 30.411 | 18 | −45.80045 |  | 0.0638 |
| VASP | r2scan+rvv10 (spin) | 600 | Mn1Br2 | 26.719 | 14 | −45.85342 | 0.004 | 0.0009 |
| VASP | r2scan+rvv10 (spin) | 600 | Mn1Br2 | 26.688 | 17 | −45.85395 | 0.005 | 0.0005 |
| VASP | r2scan+rvv10 (spin) | 500 | Mn2Br4 | 26.688 | 18 | −91.71229 |  | 0.0125 |
| VASP | r2scan+rvv10 (spin) | 500 | Mn1Br2 | 26.688 | 21 | −45.85385 |  | 0.0001 |
| VASP | r2scan+rvv10 (spin) | 500 | Mn1Br2 | 26.688 | 21 | −45.85367 |  | 0.0002 |
| VASP | r2scan+rvv10 (spin) | 500 | Mn2Br4 | 26.688 | 12 | −91.70920 |  | 0.0003 |
| VASP | r2scan+rvv10 (spin) | 500 | Mn1Br2 | 26.688 | 21 | −45.85278 |  | 0.0002 |
| VASP | r2scan+rvv10 (spin) | 500 | Mn2Br4 | 26.688 | 20 | −91.71170 |  | 0.0135 |
| VASP | r2scan+rvv10 (spin) | 500 | Mn1Br2 | 26.688 | 26 | −45.85330 |  | 0.0001 |
| VASP | r2scan+rvv10 (spin) | 600 | Mn2Br4 | 26.589 | 14 | −91.71587 | 0.011 | 0.0085 |
| VASP | r2scan+rvv10 (spin) | 600 | Mn1Br2 | 26.688 | 78 | −45.86516 | −0.015 | 0.0013 |
| VASP | r2scan+rvv10 (spin) | 600 | Mn2Br4 | 26.589 | 68 | −91.73616 | −0.007 | 0.0096 |
| VASP | r2scan+rvv10 (spin) | 500 | Mn1Br2 | 30.411 | 44 | −45.80091 |  | 0.0634 |
| VASP | r2scan+rvv10 (spin) | 500 | Mn2Br4 | 30.411 | 25 | −91.60259 |  | 0.0558 |
| VASP | r2scan+rvv10 (spin) | 500 | Mn1Br2 | 30.411 | 43 | −45.80095 |  | 0.0636 |
| VASP | r2scan+rvv10 (spin) | 500 | Mn4Br8 | 27.632 | 3 | −183.38375 |  | 0.0328 |
| VASP | r2scan+rvv10 (spin) | 600 | Mn4Br8 | 26.722 | 3 | −183.37967 | 0.023 | 0.0016 |
| VASP | r2scan+rvv10 (spin) | 500 | Mn4Br8 | 26.722 | 5 | −183.42087 |  | 0.0134 |
| VASP | r2scan+rvv10 (spin) | 500 | Mn4Br8 | 26.722 | 3 | −183.41129 |  | 0.0048 |
| VASP | r2scan+rvv10 (spin) | 500 | Mn8Br16 | 26.722 | 4 | −366.84868 |  | 0.0335 |
| VASP | r2scan+rvv10 (spin) | 600 | Mn4Br8 | 26.722 | 13 | −183.46505 | −0.063 | 0.0131 |
| VASP | r2scan+rvv10 (spin) | 500 | Mn5Se3Br9 | 31.077 | 7 | −254.89213 |  | 0.2412 |
| VASP | r2scan+rvv10 (spin) | 600 | Mn5Se3Br9 | 25.531 | 11 | −255.47300 | 0.028 | 0.0245 |
| VASP | r2scan+rvv10 (spin) | 600 | Mn5Se3Br9 | 25.547 | 14 | −255.47468 | −0.000 | 0.0112 |
| VASP | r2scan+rvv10 (spin) | 500 | Mn5Se3Br9 | 29.671 | 6 | −253.45857 |  | 0.0485 |
| VASP | r2scan+rvv10 (spin) | 600 | Mn5Se3Br9 | 29.568 | 9 | −253.50278 | 0.011 | 0.0098 |
| VASP | r2scan+rvv10 (spin) | 600 | Mn5Se3Br9 | 29.671 | 54 | −253.48770 | 0.072 | 0.0050 |
